# More states and competing phases in DFT: MnV3Pd2F21

DFT here is VASP in r²SCAN+rVV10.

S1876, as DFT relaxed it:
P1; a 7.072, b 7.133, c 8.367, α 67.3, β 89.9, γ 60.6
Mn 0.980 0.374 0.706
V 0.407 0.773 0.755
V 0.671 0.964 0.017
V 0.539 0.371 0.396
Pd 0.032 0.376 0.057
Pd 0.032 0.873 0.391
F 0.110 0.142 0.302
F 0.097 0.149 0.949
F 0.663 0.481 0.827
F 0.271 0.694 0.633
F 0.928 0.644 0.129
F 0.812 0.016 0.850
F 0.432 0.247 0.914
F 0.955 0.593 0.490
F 0.801 0.050 0.137
F 0.561 0.875 0.197
F 0.557 0.856 0.897
F 0.779 0.063 0.503
F 0.418 0.288 0.277
F 0.303 0.681 0.291
F 0.966 0.586 0.795
F 0.132 0.109 0.657
F 0.685 0.437 0.525
F 0.407 0.312 0.570
F 0.293 0.705 0.937
F 0.667 0.445 0.223
F 0.503 0.897 0.579
Mn has 4 F at 1.81–1.90 Å; V has 6 F at 1.73–2.03 Å; Pd has 4 or 6 F at 1.94–2.19 Å.

The relaxation of S1876 on the coarser k-mesh, printed by the script:
step   energy/eV  volume/Å³  force/(eV/Å)  pressure/GPa  cycles
   1  -233.89379     333.68        1.2595         1.327       5
   2  -233.90439     327.05        1.2505         1.891      13
   3  -234.14365    326.172        0.8739         0.433      15
   4  -234.21581    327.336        0.6439         0.136      15
   5   -234.3004    330.878        0.3554        -0.545      15
   6  -234.32211    329.864        0.7724        -0.549      15
   7  -234.39555    328.832        0.7704        -0.332      14
   8  -234.36753    328.493        1.3599         0.817      14
   9  -234.43882    328.887        0.4191          0.35      14
  10  -234.41067    330.707         1.043         0.442      15
  11  -234.45738    329.288        0.2187         0.003      14
  12   -234.4528    330.197        0.2316        -0.072      13
  13  -234.46466    329.463        0.1894         0.197      12
  14  -234.46088    330.795        0.2501        -0.113      13
  15  -234.46654    330.358        0.0951        -0.008      14
  16  -234.46723    329.666        0.1103        -0.092      14
  17  -234.46839    329.634        0.0229         0.004      13

VASP's OSZICAR for S1876, on the final 4×4×3 k-mesh:
       N       E                     dE             d eps       ncg     rms          rms(c)
DAV:   1     0.701503459306E+04    0.70150E+04   -0.11778E+05 17696   0.223E+03
DAV:   2     0.118085780837E+04   -0.58342E+04   -0.55601E+04 20408   0.123E+03
DAV:   3    -0.142671598398E+03   -0.13235E+04   -0.12295E+04 29488   0.627E+02
DAV:   4    -0.359719775179E+03   -0.21705E+03   -0.20092E+03 31608   0.327E+02
DAV:   5    -0.387424141724E+03   -0.27704E+02   -0.26192E+02 31608   0.102E+02
DAV:   6    -0.392105708826E+03   -0.46816E+01   -0.45089E+01 31464   0.438E+01    0.570E+01
DAV:   7    -0.245951861916E+03    0.14615E+03   -0.66372E+01 28488   0.913E+01    0.347E+01
DAV:   8    -0.236251529443E+03    0.97003E+01   -0.67908E+01 30176   0.663E+01    0.297E+01
DAV:   9    -0.234192042221E+03    0.20595E+01   -0.26086E+01 29632   0.352E+01    0.270E+01
DAV:  10    -0.234491216999E+03   -0.29917E+00   -0.34361E+00 31128   0.184E+01    0.253E+01
DAV:  11    -0.234254021734E+03    0.23720E+00   -0.58672E-01 29112   0.108E+01    0.225E+01
DAV:  12    -0.234212532120E+03    0.41490E-01   -0.24138E+00 27944   0.145E+01    0.135E+01
DAV:  13    -0.234538563841E+03   -0.32603E+00   -0.23498E+00 30824   0.125E+01    0.685E+00
DAV:  14    -0.234498608336E+03    0.39956E-01   -0.67151E-01 30344   0.129E+01    0.585E+00
DAV:  15    -0.234533512734E+03   -0.34904E-01   -0.22249E-01 30512   0.710E+00    0.418E+00
DAV:  16    -0.234488954576E+03    0.44558E-01   -0.23514E-01 30216   0.609E+00    0.261E+00
DAV:  17    -0.234474616228E+03    0.14338E-01   -0.69391E-02 30320   0.249E+00    0.186E+00
DAV:  18    -0.234468835402E+03    0.57808E-02   -0.30728E-02 30448   0.258E+00    0.119E+00
DAV:  19    -0.234470355924E+03   -0.15205E-02   -0.21299E-02 30304   0.157E+00    0.690E-01
DAV:  20    -0.234469619956E+03    0.73597E-03   -0.11902E-02 31272   0.106E+00    0.370E-01
DAV:  21    -0.234469845473E+03   -0.22552E-03   -0.30307E-03 30576   0.587E-01    0.212E-01
DAV:  22    -0.234470081737E+03   -0.23626E-03   -0.14562E-03 31440   0.298E-01    0.120E-01
DAV:  23    -0.234470104594E+03   -0.22857E-04   -0.55868E-04 31152   0.256E-01    0.799E-02
DAV:  24    -0.234470158568E+03   -0.53975E-04   -0.21810E-04 24648   0.111E-01    0.483E-02
DAV:  25    -0.234470170092E+03   -0.11523E-04   -0.62097E-05 18560   0.121E-01    0.278E-02
DAV:  26    -0.234470184354E+03   -0.14262E-04   -0.50498E-05 14344   0.761E-02    0.185E-02
DAV:  27    -0.234470192681E+03   -0.83274E-05   -0.46816E-05 17104   0.510E-02    0.159E-02
DAV:  28    -0.234470199658E+03   -0.69768E-05   -0.21856E-05 13272   0.471E-02
   1 F= -.23447020E+03 E0= -.23447020E+03  d E =-.335536E-12  mag=     5.0005

S7, as DFT relaxed it:
P-1; a 7.083, b 7.130, c 15.648, α 82.7, β 77.4, γ 88.5
Mn 1f 0.500 0.000 0.500
Mn 1c 0.000 0.500 0.000
V 2i 0.450 0.090 0.738
V 2i 0.072 0.722 0.767
V 1e 0.500 0.500 0.000
V 1g 0.000 0.500 0.500
Pd 1a 0.000 0.000 0.000
Pd 1h 0.500 0.500 0.500
Pd 1b 0.000 0.000 0.500
Pd 1d 0.500 0.000 0.000
F 2i 0.146 0.390 0.209
F 2i 0.951 0.160 0.334
F 2i 0.126 0.617 0.876
F 2i 0.209 0.540 0.722
F 2i 0.771 0.074 0.952
F 2i 0.243 0.063 0.532
F 2i 0.555 0.254 0.453
F 2i 0.345 0.090 0.849
F 2i 0.229 0.552 0.034
F 2i 0.777 0.564 0.453
F 2i 0.123 0.438 0.399
F 2i 0.529 0.560 0.100
F 2i 0.758 0.830 0.297
F 2i 0.648 0.959 0.760
F 2i 0.101 0.752 0.467
F 2i 0.549 0.756 0.949
F 2i 0.332 0.841 0.747
F 2i 0.003 0.082 0.178
F 2i 0.097 0.267 0.973
F 2i 0.450 0.944 0.381
F 2i 0.442 0.693 0.278
Mn has 6 F at 1.84–2.06 Å; V has 6 F at 1.70–1.99 Å; Pd has 4 F at 1.96–2.00 Å.

The relaxation of S7 on the coarser k-mesh, printed by the script:
step   energy/eV  volume/Å³  force/(eV/Å)  pressure/GPa  cycles
   1   -469.2965    780.017        0.4189         1.073       5
   2  -469.30995    764.518        0.4324         1.467      15
   3  -469.38634    765.271        0.0994         0.085      15
   4  -469.37398    765.493        0.1254        -0.366      15
   5  -469.39683    764.797        0.0366        -0.034      13

VASP's OSZICAR for S7, on the final 4×4×2 k-mesh:
       N       E                     dE             d eps       ncg     rms          rms(c)
DAV:   1    -0.469387445718E+03   -0.46939E+03   -0.42497E-04 41400   0.118E-01    0.274E-02
DAV:   2    -0.469387446161E+03   -0.44255E-06   -0.16765E-05 20730   0.400E-02    0.210E-02
DAV:   3    -0.469387443414E+03    0.27471E-05   -0.14262E-05 17895   0.414E-02    0.107E-02
DAV:   4    -0.469387445635E+03   -0.22215E-05   -0.87228E-06 16200   0.282E-02    0.102E-02
DAV:   5    -0.469387446074E+03   -0.43824E-06   -0.46560E-06 15375   0.230E-02
   1 F= -.46938745E+03 E0= -.46938745E+03  d E =-.461638E-41  mag=    10.0000

S8, as DFT relaxed it:
P-1; a 7.148, b 7.200, c 14.996, α 85.2, β 88.4, γ 85.0
Mn 1c 0.000 0.500 0.000
Mn 1d 0.500 0.000 0.000
V 2i 0.266 0.997 0.222
V 2i 0.923 0.417 0.249
V 1e 0.500 0.500 0.000
V 1h 0.500 0.500 0.500
Pd 1b 0.000 0.000 0.500
Pd 1a 0.000 0.000 0.000
Pd 1g 0.000 0.500 0.500
Pd 1f 0.500 0.000 0.500
F 2i 0.270 0.440 0.729
F 2i 0.068 0.708 0.646
F 2i 0.952 0.537 0.135
F 2i 0.095 0.551 0.282
F 2i 0.728 0.928 0.048
F 2i 0.754 0.920 0.544
F 2i 0.739 0.579 0.460
F 2i 0.076 0.728 0.971
F 2i 0.255 0.417 0.027
F 2i 0.934 0.249 0.545
F 2i 0.589 0.434 0.606
F 2i 0.444 0.551 0.889
F 2i 0.903 0.050 0.864
F 2i 0.407 0.081 0.122
F 2i 0.570 0.937 0.708
F 2i 0.098 0.948 0.301
F 2i 0.576 0.256 0.463
F 2i 0.578 0.248 0.973
F 2i 0.158 0.249 0.212
F 2i 0.184 0.760 0.796
F 2i 0.629 0.224 0.783
Mn has 6 F at 1.79–2.08 Å; V has 6 F at 1.69–2.07 Å; Pd has 4 or 6 F at 1.97–2.16 Å.

The relaxation of S8 on the coarser k-mesh, printed by the script:
step   energy/eV  volume/Å³  force/(eV/Å)  pressure/GPa  cycles
   1   -469.5769    784.003        0.4049         1.043       5
   2  -469.59668    768.425        0.4187         1.456      13
   3   -469.6667     765.42        0.1125         0.107      14
   4  -469.64438    768.889        0.1788        -0.498      14
   5  -469.68081    767.718        0.0539        -0.066      13
   6  -469.67753    765.633        0.0807         0.063      14
   7  -469.68547    766.051        0.0305         0.004      12

VASP's OSZICAR for S8, on the final 3×3×2 k-mesh:
       N       E                     dE             d eps       ncg     rms          rms(c)
DAV:   1    -0.469678573852E+03   -0.46968E+03   -0.23653E-04 19065   0.103E-01    0.219E-02
DAV:   2    -0.469678572551E+03    0.13010E-05   -0.14779E-05  9570   0.419E-02    0.169E-02
DAV:   3    -0.469678568494E+03    0.40571E-05   -0.11596E-05  7890   0.369E-02    0.743E-03
DAV:   4    -0.469678567476E+03    0.10183E-05   -0.83210E-06  8010   0.291E-02    0.533E-03
DAV:   5    -0.469678567308E+03    0.16814E-06   -0.56346E-06  7485   0.241E-02
   1 F= -.46967857E+03 E0= -.46967857E+03  d E =-.660861E-11  mag=    12.0000

S9, as DFT relaxed it:
P-1; a 7.126, b 7.177, c 15.021, α 96.6, β 90.4, γ 94.5
Mn 1b 0.000 0.000 0.500
Mn 1d 0.500 0.000 0.000
V 2i 0.742 0.881 0.779
V 2i 0.097 0.272 0.728
V 1e 0.500 0.500 0.000
V 1h 0.500 0.500 0.500
Pd 1a 0.000 0.000 0.000
Pd 1g 0.000 0.500 0.500
Pd 1c 0.000 0.500 0.000
Pd 1f 0.500 0.000 0.500
F 2i 0.703 0.610 0.304
F 2i 0.892 0.916 0.371
F 2i 0.055 0.441 0.815
F 2i 0.940 0.367 0.657
F 2i 0.427 0.738 0.969
F 2i 0.235 0.927 0.461
F 2i 0.263 0.585 0.539
F 2i 0.074 0.756 0.051
F 2i 0.748 0.571 0.964
F 2i 0.069 0.239 0.470
F 2i 0.401 0.426 0.395
F 2i 0.557 0.602 0.108
F 2i 0.078 0.132 0.134
F 2i 0.279 0.055 0.955
F 2i 0.423 0.068 0.298
F 2i 0.897 0.787 0.703
F 2i 0.434 0.259 0.537
F 2i 0.382 0.991 0.129
F 2i 0.864 0.125 0.762
F 2i 0.796 0.880 0.211
F 2i 0.372 0.329 0.203
Mn has 6 F at 1.80–2.12 Å; V has 6 F at 1.70–2.00 Å; Pd has 4 or 6 F at 1.94–2.18 Å.

The relaxation of S9 on the coarser k-mesh, printed by the script:
step   energy/eV  volume/Å³  force/(eV/Å)  pressure/GPa  cycles
   1   -469.5965    774.173        0.4179         1.098       5
   2  -469.61161    758.792         0.434         1.487      16
   3  -469.65865    756.466        0.2714         0.018      26
   4  -469.68399    763.216        0.1254        -0.458      13
   5  -469.69193    761.491        0.0596         0.004      14
   6  -469.69195    759.633         0.073         0.269      14
   7  -469.69803    760.632        0.0253         0.034      12

VASP's OSZICAR for S9, on the final 3×3×2 k-mesh:
       N       E                     dE             d eps       ncg     rms          rms(c)
DAV:   1    -0.469697725730E+03   -0.46970E+03   -0.33280E-04 20235   0.107E-01    0.261E-02
DAV:   2    -0.469697718913E+03    0.68170E-05   -0.17455E-05 10980   0.376E-02    0.192E-02
DAV:   3    -0.469697714887E+03    0.40254E-05   -0.95814E-06  8745   0.373E-02    0.713E-03
DAV:   4    -0.469697716906E+03   -0.20182E-05   -0.47013E-06  7920   0.228E-02    0.624E-03
DAV:   5    -0.469697717959E+03   -0.10533E-05   -0.31087E-06  7530   0.195E-02
   1 F= -.46969772E+03 E0= -.46969758E+03  d E =-.284404E-03  mag=    12.0000

S10, as DFT relaxed it:
P-1; a 7.146, b 7.226, c 14.651, α 85.1, β 89.7, γ 86.1
Mn 1d 0.500 0.000 0.000
Mn 1c 0.000 0.500 0.000
V 2i 0.993 0.288 0.773
V 2i 0.428 0.964 0.751
V 1e 0.500 0.500 0.000
V 1h 0.500 0.500 0.500
Pd 1b 0.000 0.000 0.500
Pd 1a 0.000 0.000 0.000
Pd 1f 0.500 0.000 0.500
Pd 1g 0.000 0.500 0.500
F 2i 0.412 0.211 0.273
F 2i 0.701 0.043 0.349
F 2i 0.547 0.996 0.860
F 2i 0.546 0.151 0.704
F 2i 0.058 0.729 0.956
F 2i 0.992 0.740 0.555
F 2i 0.589 0.743 0.473
F 2i 0.734 0.902 0.027
F 2i 0.586 0.244 0.994
F 2i 0.254 0.958 0.449
F 2i 0.580 0.435 0.394
F 2i 0.568 0.490 0.114
F 2i 0.066 0.902 0.140
F 2i 0.062 0.407 0.873
F 2i 0.928 0.536 0.301
F 2i 0.954 0.144 0.688
F 2i 0.253 0.562 0.450
F 2i 0.254 0.438 0.039
F 2i 0.242 0.180 0.781
F 2i 0.732 0.160 0.184
F 2i 0.230 0.613 0.221
Mn has 6 F at 1.80–2.07 Å; V has 6 F at 1.70–2.06 Å; Pd has 4 or 6 F at 1.96–2.16 Å.

The relaxation of S10 on the coarser k-mesh, printed by the script:
step   energy/eV  volume/Å³  force/(eV/Å)  pressure/GPa  cycles
   1  -469.66977    772.788        0.4034         1.128       5
   2  -469.69316    757.427        0.4222         1.475      17
   3  -469.78554    751.396        0.2061         0.688      16
   4  -469.81113    750.689        0.0783        -0.161      14
   5  -469.81452    751.369        0.0895        -0.174      15
   6  -469.82033    751.289        0.0507         0.101      13
   7  -469.82331     751.91        0.0386         0.044      15

VASP's OSZICAR for S10, on the final 3×3×2 k-mesh:
       N       E                     dE             d eps       ncg     rms          rms(c)
DAV:   1    -0.469817782611E+03   -0.46982E+03   -0.23067E-04 15930   0.786E-02    0.208E-02
DAV:   2    -0.469817781190E+03    0.14215E-05   -0.15209E-05  9390   0.400E-02    0.147E-02
DAV:   3    -0.469817778108E+03    0.30815E-05   -0.14309E-05  7785   0.293E-02    0.687E-03
DAV:   4    -0.469817778078E+03    0.30370E-07   -0.67698E-06  7485   0.278E-02    0.518E-03
DAV:   5    -0.469817777887E+03    0.19101E-06   -0.49509E-06  7365   0.212E-02
   1 F= -.46981778E+03 E0= -.46981778E+03  d E =-.206608E-23  mag=    12.0000

V2PdF12, as DFT relaxed it:
P-3; a 4.859, b 4.859, c 9.015, α 90.0, β 90.0, γ 120.0
V 2d 0.667 0.333 0.229
Pd 1b 0.000 0.000 0.500
F 6g 0.327 0.967 0.868
F 6g 0.034 0.660 0.639
V has 6 F at 1.71–1.87 Å; Pd has 6 F at 2.14 Å.

The relaxation of V2PdF12 on the coarser k-mesh, printed by the script:
step   energy/eV  volume/Å³  force/(eV/Å)  pressure/GPa  cycles
   1  -126.37826    187.688        0.3077         1.199      36
   2  -126.38272    183.959        0.3255         1.707      13
   3  -126.39911    184.483        0.0807         0.087      14
   4  -126.39975    184.314        0.0096        -0.095      13

VASP's OSZICAR for V2PdF12, on the final 6×6×3 k-mesh:
       N       E                     dE             d eps       ncg     rms          rms(c)
DAV:   1     0.347738178937E+04    0.34774E+04   -0.66295E+04  8128   0.207E+03
DAV:   2     0.467108689023E+03   -0.30103E+04   -0.28795E+04  9868   0.120E+03
DAV:   3    -0.148286032720E+03   -0.61539E+03   -0.57526E+03 14120   0.549E+02
DAV:   4    -0.212546875772E+03   -0.64261E+02   -0.61533E+02 14744   0.221E+02
DAV:   5    -0.216099114018E+03   -0.35522E+01   -0.34474E+01 14304   0.471E+01
DAV:   6    -0.216416538070E+03   -0.31742E+00   -0.31034E+00 14624   0.140E+01    0.410E+01
DAV:   7    -0.133957948690E+03    0.82459E+02   -0.23016E+01 12760   0.815E+01    0.256E+01
DAV:   8    -0.137722608205E+03   -0.37647E+01   -0.57056E+01 14072   0.111E+02    0.495E+01
DAV:   9    -0.133527893983E+03    0.41947E+01   -0.58291E+00 14180   0.292E+01    0.392E+01
DAV:  10    -0.134168039739E+03   -0.64015E+00   -0.32196E-01 13880   0.608E+00    0.393E+01
DAV:  11    -0.131516050299E+03    0.26520E+01   -0.28442E-01 12944   0.153E+01    0.343E+01
DAV:  12    -0.131167237274E+03    0.34881E+00   -0.22617E-01 13720   0.486E+00    0.329E+01
DAV:  13    -0.133836348588E+03   -0.26691E+01   -0.13230E+00 13184   0.144E+01    0.419E+01
DAV:  14    -0.133421465178E+03    0.41488E+00   -0.56630E-01 13896   0.126E+01    0.399E+01
DAV:  15    -0.134659318736E+03   -0.12379E+01   -0.34702E-01 13212   0.776E+00    0.430E+01
DAV:  16    -0.128209460281E+03    0.64499E+01   -0.84283E+00 13584   0.413E+01    0.274E+01
DAV:  17    -0.122214509557E+03    0.59950E+01   -0.34657E+00 14312   0.332E+01    0.215E+01
DAV:  18    -0.107195275123E+03    0.15019E+02   -0.15113E+01 13408   0.512E+01    0.321E+01
DAV:  19    -0.111219878971E+03   -0.40246E+01   -0.20149E+00 12720   0.142E+01    0.291E+01
DAV:  20    -0.109714108793E+03    0.15058E+01   -0.27631E-01 12096   0.430E+00    0.304E+01
DAV:  21    -0.122405344894E+03   -0.12691E+02   -0.96079E+00 13232   0.381E+01    0.203E+01
DAV:  22    -0.122682847295E+03   -0.27750E+00   -0.13704E+00 14200   0.131E+01    0.209E+01
DAV:  23    -0.121583649280E+03    0.10992E+01   -0.15364E+00 14200   0.205E+01    0.199E+01
DAV:  24    -0.118459603919E+03    0.31240E+01   -0.92072E-01 14448   0.132E+01    0.233E+01
DAV:  25    -0.122722487917E+03   -0.42629E+01   -0.12224E+00 14020   0.163E+01    0.190E+01
DAV:  26    -0.125278528014E+03   -0.25560E+01   -0.74886E-01 14152   0.137E+01    0.156E+01
DAV:  27    -0.126918325988E+03   -0.16398E+01   -0.14196E+00 13864   0.175E+01    0.917E+00
DAV:  28    -0.126601745111E+03    0.31658E+00   -0.53991E-01 14720   0.101E+01    0.908E+00
DAV:  29    -0.126873199712E+03   -0.27145E+00   -0.14310E-01 13464   0.598E+00    0.693E+00
DAV:  30    -0.126850726939E+03    0.22473E-01   -0.12299E-01 13984   0.621E+00    0.465E+00
DAV:  31    -0.126776485786E+03    0.74241E-01   -0.35876E-02 14576   0.323E+00    0.382E+00
DAV:  32    -0.126704762122E+03    0.71724E-01   -0.20035E-02 13848   0.273E+00    0.384E+00
DAV:  33    -0.126657958970E+03    0.46803E-01   -0.13603E-02 13672   0.266E+00    0.328E+00
DAV:  34    -0.126617338042E+03    0.40621E-01   -0.85679E-03 14536   0.128E+00    0.336E+00
DAV:  35    -0.126595285381E+03    0.22053E-01   -0.12923E-03 14168   0.696E-01    0.332E+00
DAV:  36    -0.126487219979E+03    0.10807E+00   -0.16751E-02 13472   0.355E+00    0.328E+00
DAV:  37    -0.126428493792E+03    0.58726E-01   -0.16331E-02 14032   0.210E+00    0.339E+00
DAV:  38    -0.126429619603E+03   -0.11258E-02   -0.28730E-03 14128   0.576E-01    0.327E+00
DAV:  39    -0.126430520818E+03   -0.90122E-03   -0.46213E-04 14088   0.349E-01    0.314E+00
DAV:  40    -0.126430046203E+03    0.47461E-03   -0.41444E-03 13616   0.124E+00    0.267E+00
DAV:  41    -0.126429443028E+03    0.60318E-03   -0.26169E-02 13712   0.302E+00    0.154E+00
DAV:  42    -0.126414355578E+03    0.15087E-01   -0.21504E-02 14312   0.211E+00    0.101E+00
DAV:  43    -0.126411012517E+03    0.33431E-02   -0.45682E-03 14056   0.740E-01    0.894E-01
DAV:  44    -0.126406702807E+03    0.43097E-02   -0.11360E-03 13456   0.572E-01    0.783E-01
DAV:  45    -0.126400089904E+03    0.66129E-02   -0.13546E-02 13424   0.225E+00    0.231E-01
DAV:  46    -0.126399559747E+03    0.53016E-03   -0.38114E-03 13960   0.590E-01    0.319E-01
DAV:  47    -0.126400977115E+03   -0.14174E-02   -0.83029E-04 13840   0.466E-01    0.114E-01
DAV:  48    -0.126400989148E+03   -0.12033E-04   -0.15394E-04 12616   0.155E-01    0.105E-01
DAV:  49    -0.126400933798E+03    0.55350E-04   -0.45790E-05 11200   0.102E-01    0.913E-02
DAV:  50    -0.126400909184E+03    0.24614E-04   -0.44775E-05  9904   0.129E-01    0.777E-02
DAV:  51    -0.126400875757E+03    0.33427E-04   -0.64890E-05 10712   0.105E-01    0.710E-02
DAV:  52    -0.126400877733E+03   -0.19762E-05   -0.54058E-05  9168   0.118E-01    0.583E-02
DAV:  53    -0.126400873865E+03    0.38687E-05   -0.36701E-05  8000   0.506E-02
   1 F= -.12640087E+03 E0= -.12640087E+03  d E =-.435190E-17  mag=     1.9997

MnF3, as DFT relaxed it:
C2/c; a 8.896, b 5.083, c 5.373, α 90.0, β 124.2, γ 90.0
Mn 4d 0.250 0.250 0.500
F 4e 0.000 0.648 0.750
F 8f 0.200 0.043 0.755
Mn has 6 F at 1.87–1.97 Å.

The relaxation of MnF3 on the coarser k-mesh, printed by the script:
step  energy/eV  volume/Å³  force/(eV/Å)  pressure/GPa  cycles
   1   -71.8471    109.342        0.0258        -1.186      20
   2  -71.85827    107.169        0.0339        -0.449      16
   3  -71.87693      103.3        0.0951        -0.567      15
   4  -71.88044    103.133        0.0599         0.565      14
   5  -71.88842    102.323        0.0415         0.127      15
   6  -71.89146    100.429        0.0418        -0.417      15
   7  -71.89175    100.199         0.015         0.128      12
   8  -71.89248     100.51         0.006          0.07      14

VASP's OSZICAR for MnF3, on the final 8×8×8 k-mesh:
       N       E                     dE             d eps       ncg     rms          rms(c)
DAV:   1     0.134472602568E+04    0.13447E+04   -0.44578E+04 47461   0.250E+03
DAV:   2     0.821799764304E+02   -0.12625E+04   -0.11799E+04 47950   0.121E+03
DAV:   3    -0.101324082127E+03   -0.18350E+03   -0.17264E+03 58093   0.452E+02
DAV:   4    -0.111263794070E+03   -0.99397E+01   -0.96459E+01 57949   0.116E+02
DAV:   5    -0.111619766030E+03   -0.35597E+00   -0.34893E+00 55576   0.191E+01
DAV:   6    -0.111643549700E+03   -0.23784E-01   -0.23602E-01 57264   0.507E+00    0.266E+01
DAV:   7    -0.753182266593E+02    0.36325E+02   -0.23137E+01 47704   0.106E+02    0.119E+01
DAV:   8    -0.718713265205E+02    0.34469E+01   -0.15121E+01 56400   0.858E+01    0.607E+00
DAV:   9    -0.719670055258E+02   -0.95679E-01   -0.61938E-01 54591   0.166E+01    0.420E+00
DAV:  10    -0.718496995657E+02    0.11731E+00   -0.79840E-01 49256   0.125E+01    0.148E+00
DAV:  11    -0.718771501882E+02   -0.27451E-01   -0.55018E-02 54728   0.616E+00    0.673E-01
DAV:  12    -0.718840232586E+02   -0.68731E-02   -0.16109E-02 52872   0.346E+00    0.250E-01
DAV:  13    -0.718856761579E+02   -0.16529E-02   -0.32770E-03 54592   0.222E+00    0.181E-01
DAV:  14    -0.718861585696E+02   -0.48241E-03   -0.10336E-03 52664   0.128E+00    0.546E-02
DAV:  15    -0.718862137851E+02   -0.55216E-04   -0.11030E-04 56608   0.226E-01    0.355E-02
DAV:  16    -0.718862427771E+02   -0.28992E-04   -0.40275E-05 51112   0.136E-01    0.166E-02
DAV:  17    -0.718862532077E+02   -0.10431E-04   -0.37416E-06 27320   0.906E-02    0.740E-03
DAV:  18    -0.718862568180E+02   -0.36103E-05   -0.21633E-06 24168   0.601E-02    0.286E-03
DAV:  19    -0.718862575735E+02   -0.75548E-06   -0.16948E-06 22392   0.275E-02
   1 F= -.71886258E+02 E0= -.71885101E+02  d E =-.231303E-02  mag=     8.0000

VF5, as DFT relaxed it:
P21/c; a 5.233, b 4.759, c 11.887, α 90.0, β 99.4, γ 90.0
V 4e 0.835 0.218 0.141
F 4e 0.665 0.921 0.099
F 4e 0.756 0.402 0.017
F 4e 0.601 0.366 0.208
F 4e 0.872 0.899 0.892
F 4e 0.952 0.033 0.289
V has 6 F at 1.70–1.97 Å.

The relaxation of VF5 on the coarser k-mesh, printed by the script:
step   energy/eV  volume/Å³  force/(eV/Å)  pressure/GPa  cycles
   1  -190.31564    299.563        0.2894         1.107       9
   2  -190.32545    293.611        0.2941         1.366      11
   3  -190.34149    290.681        0.0428         0.189      13
   4  -190.34015    292.609        0.0695        -0.333      12
   5  -190.34386    292.082        0.0078        -0.035      13

VASP's OSZICAR for VF5, on the final 5×5×2 k-mesh:
       N       E                     dE             d eps       ncg     rms          rms(c)
DAV:   1    -0.190371046491E+03   -0.19037E+03   -0.36842E+00  7076   0.204E+01    0.201E+00
DAV:   2    -0.190385158621E+03   -0.14112E-01   -0.59594E-01  8504   0.140E+01    0.188E+00
DAV:   3    -0.190349266653E+03    0.35892E-01   -0.84258E-02  8784   0.636E+00    0.727E-01
DAV:   4    -0.190346038197E+03    0.32285E-02   -0.98626E-03  8936   0.142E+00    0.387E-01
DAV:   5    -0.190345721223E+03    0.31697E-03   -0.66048E-03  8704   0.660E-01    0.125E-01
DAV:   6    -0.190345687458E+03    0.33765E-04   -0.45465E-04  8456   0.300E-01    0.641E-02
DAV:   7    -0.190345671938E+03    0.15520E-04   -0.27246E-04  8176   0.127E-01    0.215E-02
DAV:   8    -0.190345670445E+03    0.14935E-05   -0.43793E-05  5208   0.908E-02
   1 F= -.19034567E+03 E0= -.19034567E+03  d E =-.310704E-13

VPdF7, as DFT relaxed it:
Cc; a 4.918, b 20.938, c 4.956, α 90.0, β 113.7, γ 90.0
V 4a 0.403 0.409 0.209
Pd 4a 0.509 0.203 0.115
F 4a 0.877 0.253 0.234
F 4a 0.112 0.115 0.515
F 4a 0.629 0.344 0.490
F 4a 0.651 0.163 0.511
F 4a 0.694 0.093 0.923
F 4a 0.167 0.458 0.941
F 4a 0.144 0.033 0.908
V has 6 F at 1.71–1.94 Å; Pd has 4 F at 1.96–1.98 Å.

The relaxation of VPdF7 on the coarser k-mesh, printed by the script:
step   energy/eV  volume/Å³  force/(eV/Å)  pressure/GPa  cycles
   1  -156.62094    238.669        0.4314         1.401      30
   2  -156.62543    233.925         0.456         1.886      12
   3  -156.65399    233.954        0.0679         0.178      12
   4  -156.65484    233.959        0.0154        -0.038      13
   5  -156.65454    233.584        0.0556        -0.075      13
   6  -156.65566    233.556        0.0076         0.045      13

VASP's OSZICAR for VPdF7, on the final 5×5×3 k-mesh:
       N       E                     dE             d eps       ncg     rms          rms(c)
DAV:   1    -0.160795981774E+03   -0.16080E+03   -0.34843E+00 13872   0.309E+01    0.423E+01
DAV:   2    -0.240929156901E+03   -0.80133E+02   -0.19809E+02 13104   0.367E+02    0.470E+01
DAV:   3    -0.178809716202E+03    0.62119E+02   -0.56689E+01 12992   0.100E+02    0.279E+01
DAV:   4    -0.168888989016E+03    0.99207E+01   -0.78433E+00 14200   0.385E+01    0.198E+01
DAV:   5    -0.162683291485E+03    0.62057E+01   -0.32280E+00 14000   0.333E+01    0.132E+01
DAV:   6    -0.159348314304E+03    0.33350E+01   -0.18151E+00 14240   0.269E+01    0.804E+00
DAV:   7    -0.157915484579E+03    0.14328E+01   -0.14381E+00 14424   0.209E+01    0.521E+00
DAV:   8    -0.157602088478E+03    0.31340E+00   -0.32503E-01 14824   0.690E+00    0.468E+00
DAV:   9    -0.157606701486E+03   -0.46130E-02   -0.32392E-02 11983   0.164E+00    0.470E+00
DAV:  10    -0.157577693909E+03    0.29008E-01   -0.23002E-03 14368   0.646E-01    0.464E+00
DAV:  11    -0.157056160861E+03    0.52153E+00   -0.11716E-01 13680   0.104E+01    0.300E+00
DAV:  12    -0.156924473488E+03    0.13169E+00   -0.11852E-01 14544   0.408E+00    0.275E+00
DAV:  13    -0.156734854798E+03    0.18962E+00   -0.59746E-02 13944   0.677E+00    0.186E+00
DAV:  14    -0.156692193320E+03    0.42661E-01   -0.74911E-02 14130   0.296E+00    0.157E+00
DAV:  15    -0.156677736147E+03    0.14457E-01   -0.80951E-03 13800   0.112E+00    0.141E+00
DAV:  16    -0.156662587674E+03    0.15148E-01   -0.63750E-03 14448   0.191E+00    0.117E+00
DAV:  17    -0.156658768030E+03    0.38196E-02   -0.63636E-03 14193   0.868E-01    0.957E-01
DAV:  18    -0.156657966070E+03    0.80196E-03   -0.34315E-03 14256   0.766E-01    0.770E-01
DAV:  19    -0.156657741380E+03    0.22469E-03   -0.50148E-04 11446   0.319E-01    0.737E-01
DAV:  20    -0.156657578108E+03    0.16327E-03   -0.12055E-04 13696   0.122E-01    0.685E-01
DAV:  21    -0.156657157513E+03    0.42060E-03   -0.61608E-04 13926   0.502E-01    0.523E-01
DAV:  22    -0.156656910187E+03    0.24733E-03   -0.10001E-03 14304   0.297E-01    0.397E-01
DAV:  23    -0.156656903829E+03    0.63583E-05   -0.51829E-05  8461   0.609E-02    0.403E-01
DAV:  24    -0.156656844329E+03    0.59501E-04   -0.95430E-06  5464   0.574E-02    0.378E-01
DAV:  25    -0.156656698551E+03    0.14578E-03   -0.11152E-03 12912   0.484E-01    0.201E-01
DAV:  26    -0.156656527163E+03    0.17139E-03   -0.23012E-03 13800   0.437E-01    0.172E-01
DAV:  27    -0.156656497224E+03    0.29939E-04   -0.21263E-04 14376   0.174E-01    0.227E-01
DAV:  28    -0.156656477280E+03    0.19945E-04   -0.43405E-06  5312   0.574E-02    0.231E-01
DAV:  29    -0.156656382964E+03    0.94316E-04   -0.29752E-04 13513   0.220E-01    0.139E-01
DAV:  30    -0.156656371773E+03    0.11191E-04   -0.52256E-05  9096   0.590E-02    0.114E-01
DAV:  31    -0.156656366068E+03    0.57042E-05   -0.58377E-06  4832   0.497E-02    0.954E-02
DAV:  32    -0.156656361187E+03    0.48813E-05   -0.52078E-05 10536   0.710E-02
   1 F= -.15665636E+03 E0= -.15665636E+03  d E =-.418646E-40

MnVF7, as DFT relaxed it:
C2; a 9.271, b 4.900, c 9.662, α 90.0, β 101.8, γ 90.0
Mn 4c 0.681 0.833 0.115
V 4c 0.954 0.865 0.665
F 4c 0.783 0.963 0.574
F 4c 0.917 0.017 0.838
F 4c 0.640 0.201 0.779
F 4c 0.568 0.634 0.648
F 2b 0.000 0.697 0.500
F 4c 0.727 0.627 0.942
F 2a 0.000 0.450 0.000
F 4c 0.621 0.035 0.281
Mn has 6 F at 1.82–2.07 Å; V has 6 F at 1.72–2.02 Å.

The relaxation of MnVF7 on the coarser k-mesh, printed by the script:
step   energy/eV  volume/Å³  force/(eV/Å)  pressure/GPa  cycles
   1  -157.15401    218.136        0.3156         0.936      19
   2  -157.16072    213.798        0.3154         1.443      15
   3  -157.18587    213.933        0.1238         0.079      14
   4  -157.18464    215.057        0.0925        -0.207      13
   5  -157.18768     214.97        0.0425        -0.067      15
   6  -157.18848    214.749        0.0443        -0.083      15
   7  -157.18909    214.326        0.0172         0.086      13
   8  -157.18889     214.82        0.0116        -0.048      15

VASP's OSZICAR for MnVF7, on the final 6×5×3 k-mesh:
       N       E                     dE             d eps       ncg     rms          rms(c)
DAV:   1     0.462092874732E+04    0.46209E+04   -0.75171E+04 21084   0.239E+03
DAV:   2     0.863800941244E+03   -0.37571E+04   -0.35705E+04 24208   0.122E+03
DAV:   3    -0.690520618045E+02   -0.93285E+03   -0.86256E+03 34536   0.691E+02
DAV:   4    -0.232086597471E+03   -0.16303E+03   -0.15282E+03 36680   0.337E+02
DAV:   5    -0.250216249097E+03   -0.18130E+02   -0.17590E+02 36416   0.129E+02
DAV:   6    -0.252649993898E+03   -0.24337E+01   -0.23688E+01 36392   0.436E+01    0.376E+01
DAV:   7    -0.165418657128E+03    0.87231E+02   -0.57691E+01 33312   0.951E+01    0.297E+01
DAV:   8    -0.158723447399E+03    0.66952E+01   -0.35658E+01 35152   0.591E+01    0.180E+01
DAV:   9    -0.157002085913E+03    0.17214E+01   -0.16467E+01 35768   0.594E+01    0.134E+01
DAV:  10    -0.157344554897E+03   -0.34247E+00   -0.26741E+00 34488   0.452E+01    0.111E+01
DAV:  11    -0.156996235266E+03    0.34832E+00   -0.16257E+00 36336   0.253E+01    0.450E+00
DAV:  12    -0.157142534587E+03   -0.14630E+00   -0.32025E-01 34992   0.761E+00    0.283E+00
DAV:  13    -0.157190227655E+03   -0.47693E-01   -0.21507E-01 33544   0.108E+01    0.101E+00
DAV:  14    -0.157188921404E+03    0.13063E-02   -0.36860E-02 34904   0.400E+00    0.542E-01
DAV:  15    -0.157189439091E+03   -0.51769E-03   -0.10652E-02 36544   0.129E+00    0.298E-01
DAV:  16    -0.157189300422E+03    0.13867E-03   -0.20445E-03 36736   0.955E-01    0.154E-01
DAV:  17    -0.157189640989E+03   -0.34057E-03   -0.95139E-04 36688   0.474E-01    0.646E-02
DAV:  18    -0.157189630882E+03    0.10107E-04   -0.15762E-04 33472   0.254E-01    0.333E-02
DAV:  19    -0.157189615822E+03    0.15060E-04   -0.57026E-05 17256   0.997E-02    0.229E-02
DAV:  20    -0.157189616334E+03   -0.51238E-06   -0.12147E-05 15016   0.758E-02
   1 F= -.15718962E+03 E0= -.15718962E+03  d E =-.158858E-13  mag=     9.9999

MnV2F12, as DFT relaxed it:
P-3; a 4.835, b 4.835, c 8.933, α 90.0, β 90.0, γ 120.0
Mn 1a 0.000 0.000 0.000
V 2d 0.333 0.667 0.268
F 6g 0.655 0.023 0.635
F 6g 0.362 0.041 0.868
Mn has 6 F at 2.04 Å; V has 6 F at 1.71–1.88 Å.

The relaxation of MnV2F12 on the coarser k-mesh, printed by the script:
step   energy/eV  volume/Å³  force/(eV/Å)  pressure/GPa  cycles
   1   -126.1345    188.163        0.4452         0.746      32
   2  -126.13921    184.425        0.4369          0.98      13
   3  -126.19662    180.457         0.235         0.553      15
   4  -126.20813    182.062        0.1075        -0.441      16
   5  -126.21049    180.388         0.036         0.043      12
   6  -126.21012     180.73        0.0069         0.023      12
   7  -126.20975    181.454        0.0144        -0.147      12
   8  -126.20996    180.884        0.0022        -0.022      15

VASP's OSZICAR for MnV2F12, on the final 6×6×3 k-mesh:
       N       E                     dE             d eps       ncg     rms          rms(c)
DAV:   1     0.343446158520E+04    0.34345E+04   -0.61163E+04  8472   0.220E+03
DAV:   2     0.557286931787E+03   -0.28772E+04   -0.27324E+04 10068   0.116E+03
DAV:   3    -0.117098471232E+03   -0.67439E+03   -0.61714E+03 13896   0.585E+02
DAV:   4    -0.204404089951E+03   -0.87306E+02   -0.84809E+02 14768   0.271E+02
DAV:   5    -0.210317617563E+03   -0.59135E+01   -0.58088E+01 13816   0.635E+01
DAV:   6    -0.210936844233E+03   -0.61923E+00   -0.61154E+00 14624   0.274E+01    0.366E+01
DAV:   7    -0.133929928718E+03    0.77007E+02   -0.21015E+01 13000   0.871E+01    0.225E+01
DAV:   8    -0.125939937957E+03    0.79900E+01   -0.33123E+01 14272   0.860E+01    0.171E+01
DAV:   9    -0.126206628795E+03   -0.26669E+00   -0.30096E+00 13696   0.309E+01    0.151E+01
DAV:  10    -0.126315319833E+03   -0.10869E+00   -0.43429E-01 14640   0.109E+01    0.131E+01
DAV:  11    -0.129525724890E+03   -0.32104E+01   -0.64391E+00 12944   0.722E+01    0.148E+01
DAV:  12    -0.126458252736E+03    0.30675E+01   -0.16948E+00 14200   0.318E+01    0.494E+00
DAV:  13    -0.126198716129E+03    0.25954E+00   -0.93973E-01 13736   0.168E+01    0.163E+00
DAV:  14    -0.126208911174E+03   -0.10195E-01   -0.10899E-01 13520   0.576E+00    0.736E-01
DAV:  15    -0.126211408957E+03   -0.24978E-02   -0.75880E-03 13912   0.139E+00    0.552E-01
DAV:  16    -0.126210765943E+03    0.64301E-03   -0.24741E-03 12912   0.947E-01    0.223E-01
DAV:  17    -0.126210908625E+03   -0.14268E-03   -0.27471E-03 14072   0.118E+00    0.241E-01
DAV:  18    -0.126210395741E+03    0.51288E-03   -0.91647E-04 13512   0.575E-01    0.108E-01
DAV:  19    -0.126210394733E+03    0.10078E-05   -0.25155E-04 14160   0.199E-01    0.518E-02
DAV:  20    -0.126210387125E+03    0.76084E-05   -0.11703E-04 11256   0.192E-01    0.462E-02
DAV:  21    -0.126210393590E+03   -0.64652E-05   -0.47038E-05  7032   0.110E-01    0.101E-02
DAV:  22    -0.126210401831E+03   -0.82413E-05   -0.21784E-05  7240   0.628E-02    0.114E-02
DAV:  23    -0.126210402908E+03   -0.10763E-05   -0.25775E-06  5200   0.366E-02
   1 F= -.12621040E+03 E0= -.12621040E+03  d E =-.828989E-21  mag=     5.0000

VPd2F9, as DFT relaxed it:
P1; a 4.934, b 4.950, c 14.040, α 89.9, β 89.9, γ 60.1
V 0.335 0.997 0.417
V 0.666 0.333 0.083
Pd 0.000 0.661 0.250
Pd 0.001 0.670 0.750
Pd 0.669 0.334 0.584
Pd 0.331 0.005 0.916
F 0.033 0.307 0.493
F 0.666 0.032 0.159
F 0.323 0.657 0.831
F 0.633 0.000 0.492
F 0.976 0.322 0.161
F 0.688 0.995 0.830
F 0.678 0.683 0.669
F 0.634 0.688 0.340
F 0.968 0.027 0.005
F 0.355 0.343 0.007
F 0.017 0.979 0.670
F 0.341 0.297 0.338
F 0.664 0.634 0.008
F 0.328 0.695 0.495
F 0.983 0.362 0.831
F 0.364 0.639 0.162
F 0.313 0.344 0.670
F 0.034 0.995 0.341
V has 6 F at 1.82–1.87 Å; Pd has 6 F at 1.93–2.17 Å.

The relaxation of VPd2F9 on the coarser k-mesh, printed by the script:
step   energy/eV  volume/Å³  force/(eV/Å)  pressure/GPa  cycles
   1  -218.48099    300.282        0.6224         1.998       5
   2  -218.48313    294.312        0.6343         2.702      28
   3  -218.56652    297.439        0.0805         0.095      44
   4  -218.55591    297.644        0.1067        -0.239      17
   5  -218.57492    297.698        0.0536         0.078      18
   6  -218.57532    297.296        0.0363         0.131      15

VASP's OSZICAR for VPd2F9, on the final 6×6×2 k-mesh:
       N       E                     dE             d eps       ncg     rms          rms(c)
DAV:   1    -0.218573236817E+03   -0.21857E+03   -0.46093E-05 23266   0.900E-02    0.770E-03
DAV:   2    -0.218573236584E+03    0.23329E-06   -0.46286E-06 15290   0.295E-02    0.620E-03
DAV:   3    -0.218573236222E+03    0.36232E-06   -0.24233E-06 14536   0.234E-02    0.436E-03
DAV:   4    -0.218573236312E+03   -0.90571E-07   -0.15275E-06 14216   0.161E-02    0.434E-03
DAV:   5    -0.218573236332E+03   -0.19878E-07   -0.93500E-07 13880   0.154E-02
   1 F= -.21857324E+03 E0= -.21857324E+03  d E =-.248234E-08  mag=     8.0000

Further known sources of error: the choice of spin order or orbital filling.
